# Phonons of S38 in DFT: Ag4B2OF8

Calculated with VASP (r²SCAN+rVV10) and phonopy.

## The displacements

| Run | Atom | Displacement (Å) | Energy above the undisplaced cell (meV) | Restoring force over displacement (eV/Å²) | Electronic steps |
| --- | --- | --- | --- | --- | --- |
| 1 | B 1 | 0.0109 0.0168 −0.0002 | 7.67 | 38.315 | 10 |
| 2 | B 1 | −0.0021 −0.0033 0.0196 | 7.00 | 34.201 | 10 |
| 3 | B 1 | 0.0168 −0.0109 0.0002 | 5.96 | 30.232 | 10 |
| 4 | B 3 | 0.0109 0.0168 −0.0002 | 7.75 | 38.239 | 10 |
| 5 | B 3 | −0.0021 −0.0033 0.0196 | 6.33 | 31.227 | 10 |
| 6 | B 3 | 0.0168 −0.0109 0.0002 | 6.29 | 32.032 | 10 |
| 7 | B 5 | 0.0109 0.0168 −0.0002 | 7.34 | 36.493 | 10 |
| 8 | B 5 | −0.0021 −0.0033 0.0196 | 6.29 | 31.528 | 10 |
| 9 | B 5 | 0.0168 −0.0109 0.0002 | 6.21 | 30.048 | 10 |
| 10 | B 7 | 0.0109 0.0168 −0.0002 | 7.51 | 37.460 | 10 |
| 11 | B 7 | −0.0021 −0.0033 0.0196 | 6.75 | 34.054 | 10 |
| 12 | B 7 | 0.0168 −0.0109 0.0002 | 5.83 | 28.889 | 10 |
| 13 | O 9 | 0.0109 0.0168 −0.0002 | 9.79 | 49.428 | 10 |
| 14 | O 9 | −0.0021 −0.0033 0.0196 | 5.57 | 28.172 | 10 |
| 15 | O 9 | 0.0168 −0.0109 0.0002 | 1.81 | 9.144 | 10 |
| 16 | O 11 | 0.0109 0.0168 −0.0002 | 9.70 | 48.903 | 10 |
| 17 | O 11 | −0.0021 −0.0033 0.0196 | 5.92 | 27.766 | 10 |
| 18 | O 11 | 0.0168 −0.0109 0.0002 | 1.64 | 9.183 | 10 |
| 19 | F 13 | 0.0109 0.0168 −0.0002 | 3.86 | 17.840 | 10 |
| 20 | F 13 | −0.0021 −0.0033 0.0196 | 1.94 | 9.857 | 10 |
| 21 | F 13 | 0.0168 −0.0109 0.0002 | 1.65 | 7.405 | 10 |
| 22 | F 15 | 0.0109 0.0168 −0.0002 | 3.10 | 15.360 | 10 |
| 23 | F 15 | −0.0021 −0.0033 0.0196 | 3.74 | 19.325 | 10 |
| 24 | F 15 | 0.0168 −0.0109 0.0002 | 1.61 | 8.339 | 10 |
| 25 | F 17 | 0.0109 0.0168 −0.0002 | 3.15 | 16.296 | 10 |
| 26 | F 17 | −0.0021 −0.0033 0.0196 | 3.91 | 17.880 | 10 |
| 27 | F 17 | 0.0168 −0.0109 0.0002 | 1.66 | 8.420 | 10 |
| 28 | F 19 | 0.0109 0.0168 −0.0002 | 3.84 | 19.353 | 10 |
| 29 | F 19 | −0.0021 −0.0033 0.0196 | 2.00 | 9.946 | 10 |
| 30 | F 19 | 0.0168 −0.0109 0.0002 | 1.40 | 7.261 | 10 |
| 31 | F 21 | 0.0109 0.0168 −0.0002 | 0.46 | 2.305 | 10 |
| 32 | F 21 | −0.0021 −0.0033 0.0196 | 1.09 | 4.788 | 10 |
| 33 | F 21 | 0.0168 −0.0109 0.0002 | 1.35 | 5.667 | 10 |
| 34 | F 23 | 0.0109 0.0168 −0.0002 | 0.37 | 2.078 | 10 |
| 35 | F 23 | −0.0021 −0.0033 0.0196 | 0.96 | 5.222 | 10 |
| 36 | F 23 | 0.0168 −0.0109 0.0002 | 1.20 | 5.423 | 10 |
| 37 | F 25 | 0.0109 0.0168 −0.0002 | 1.08 | 5.660 | 10 |
| 38 | F 25 | −0.0021 −0.0033 0.0196 | 3.45 | 18.812 | 10 |
| 39 | F 25 | 0.0168 −0.0109 0.0002 | 1.99 | 11.195 | 10 |
| 40 | F 27 | 0.0109 0.0168 −0.0002 | 1.12 | 5.639 | 10 |
| 41 | F 27 | −0.0021 −0.0033 0.0196 | 2.83 | 14.985 | 10 |
| 42 | F 27 | 0.0168 −0.0109 0.0002 | 3.15 | 14.556 | 10 |
| 43 | F 29 | 0.0109 0.0168 −0.0002 | 1.14 | 5.566 | 10 |
| 44 | F 29 | −0.0021 −0.0033 0.0196 | 3.01 | 16.168 | 10 |
| 45 | F 29 | 0.0168 −0.0109 0.0002 | 2.69 | 13.646 | 10 |
| 46 | F 31 | 0.0109 0.0168 −0.0002 | 1.17 | 5.538 | 10 |
| 47 | F 31 | −0.0021 −0.0033 0.0196 | 3.53 | 17.333 | 10 |
| 48 | F 31 | 0.0168 −0.0109 0.0002 | 2.22 | 10.873 | 10 |
| 49 | F 33 | 0.0109 0.0168 −0.0002 | 1.41 | 6.792 | 10 |
| 50 | F 33 | −0.0021 −0.0033 0.0196 | 1.89 | 10.244 | 10 |
| 51 | F 33 | 0.0168 −0.0109 0.0002 | 4.02 | 20.221 | 10 |
| 52 | F 35 | 0.0109 0.0168 −0.0002 | 1.45 | 7.788 | 10 |
| 53 | F 35 | −0.0021 −0.0033 0.0196 | 0.97 | 5.705 | 10 |
| 54 | F 35 | 0.0168 −0.0109 0.0002 | 4.99 | 22.046 | 10 |
| 55 | F 37 | 0.0109 0.0168 −0.0002 | 1.54 | 7.784 | 10 |
| 56 | F 37 | −0.0021 −0.0033 0.0196 | 1.28 | 5.629 | 10 |
| 57 | F 37 | 0.0168 −0.0109 0.0002 | 4.70 | 24.825 | 10 |
| 58 | F 39 | 0.0109 0.0168 −0.0002 | 1.40 | 6.868 | 10 |
| 59 | F 39 | −0.0021 −0.0033 0.0196 | 1.99 | 10.313 | 10 |
| 60 | F 39 | 0.0168 −0.0109 0.0002 | 4.33 | 22.424 | 10 |
| 61 | F 41 | 0.0109 0.0168 −0.0002 | 0.41 | 2.230 | 10 |
| 62 | F 41 | −0.0021 −0.0033 0.0196 | 1.02 | 4.864 | 10 |
| 63 | F 41 | 0.0168 −0.0109 0.0002 | 1.25 | 5.487 | 10 |
| 64 | F 43 | 0.0109 0.0168 −0.0002 | 0.43 | 2.392 | 10 |
| 65 | F 43 | −0.0021 −0.0033 0.0196 | 0.92 | 5.042 | 10 |
| 66 | F 43 | 0.0168 −0.0109 0.0002 | 1.00 | 5.943 | 10 |
| 67 | Ag 45 | 0.0109 0.0168 −0.0002 | 0.71 | 3.314 | 10 |
| 68 | Ag 45 | −0.0021 −0.0033 0.0196 | 0.42 | 1.816 | 10 |
| 69 | Ag 45 | 0.0168 −0.0109 0.0002 | 1.18 | 6.099 | 10 |
| 70 | Ag 47 | 0.0109 0.0168 −0.0002 | 0.60 | 3.409 | 10 |
| 71 | Ag 47 | −0.0021 −0.0033 0.0196 | 0.23 | 1.768 | 10 |
| 72 | Ag 47 | 0.0168 −0.0109 0.0002 | 1.39 | 6.340 | 10 |
| 73 | Ag 49 | 0.0109 0.0168 −0.0002 | 0.31 | 2.297 | 10 |
| 74 | Ag 49 | −0.0021 −0.0033 0.0196 | 0.28 | 1.907 | 10 |
| 75 | Ag 49 | 0.0168 −0.0109 0.0002 | 1.60 | 8.258 | 10 |
| 76 | Ag 51 | 0.0109 0.0168 −0.0002 | 0.28 | 2.139 | 10 |
| 77 | Ag 51 | −0.0021 −0.0033 0.0196 | 1.04 | 4.063 | 10 |
| 78 | Ag 51 | 0.0168 −0.0109 0.0002 | 0.99 | 5.817 | 10 |
| 79 | Ag 53 | 0.0109 0.0168 −0.0002 | 0.44 | 2.460 | 10 |
| 80 | Ag 53 | −0.0021 −0.0033 0.0196 | 1.82 | 9.220 | 10 |
| 81 | Ag 53 | 0.0168 −0.0109 0.0002 | 0.73 | 2.867 | 10 |
| 82 | Ag 55 | 0.0109 0.0168 −0.0002 | 0.56 | 2.573 | 10 |
| 83 | Ag 55 | −0.0021 −0.0033 0.0196 | 1.07 | 5.215 | 10 |
| 84 | Ag 55 | 0.0168 −0.0109 0.0002 | 0.61 | 2.502 | 10 |
| 85 | Ag 57 | 0.0109 0.0168 −0.0002 | 0.59 | 2.565 | 10 |
| 86 | Ag 57 | −0.0021 −0.0033 0.0196 | 1.05 | 5.305 | 10 |
| 87 | Ag 57 | 0.0168 −0.0109 0.0002 | 0.35 | 2.294 | 10 |
| 88 | Ag 59 | 0.0109 0.0168 −0.0002 | 0.57 | 2.534 | 10 |
| 89 | Ag 59 | −0.0021 −0.0033 0.0196 | 1.83 | 9.327 | 10 |
| 90 | Ag 59 | 0.0168 −0.0109 0.0002 | 0.29 | 2.613 | 10 |
| 91 | B 1 | −0.0109 −0.0168 0.0002 | 7.48 | 37.487 | 10 |
| 92 | B 1 | 0.0021 0.0033 −0.0196 | 6.66 | 34.085 | 10 |
| 93 | B 1 | −0.0168 0.0109 −0.0002 | 5.87 | 28.945 | 10 |
| 94 | B 3 | −0.0109 −0.0168 0.0002 | 7.18 | 36.435 | 10 |
| 95 | B 3 | 0.0021 0.0033 −0.0196 | 6.20 | 31.450 | 10 |
| 96 | B 3 | −0.0168 0.0109 −0.0002 | 6.10 | 29.964 | 10 |
| 97 | B 5 | −0.0109 −0.0168 0.0002 | 7.61 | 38.274 | 10 |
| 98 | B 5 | 0.0021 0.0033 −0.0196 | 6.28 | 31.332 | 10 |
| 99 | B 5 | −0.0168 0.0109 −0.0002 | 6.21 | 32.098 | 10 |
| 100 | B 7 | −0.0109 −0.0168 0.0002 | 7.63 | 38.288 | 10 |
| 101 | B 7 | 0.0021 0.0033 −0.0196 | 6.89 | 34.137 | 10 |
| 102 | B 7 | −0.0168 0.0109 −0.0002 | 5.97 | 30.156 | 10 |
| 103 | O 9 | −0.0109 −0.0168 0.0002 | 9.87 | 48.957 | 10 |
| 104 | O 9 | 0.0021 0.0033 −0.0196 | 5.61 | 27.736 | 10 |
| 105 | O 9 | −0.0168 0.0109 −0.0002 | 1.85 | 9.120 | 10 |
| 106 | O 11 | −0.0109 −0.0168 0.0002 | 9.93 | 49.294 | 10 |
| 107 | O 11 | 0.0021 0.0033 −0.0196 | 5.26 | 28.109 | 10 |
| 108 | O 11 | −0.0168 0.0109 −0.0002 | 2.02 | 9.126 | 10 |
| 109 | F 13 | −0.0109 −0.0168 0.0002 | 3.56 | 19.294 | 10 |
| 110 | F 13 | 0.0021 0.0033 −0.0196 | 2.02 | 9.925 | 10 |
| 111 | F 13 | −0.0168 0.0109 −0.0002 | 1.25 | 7.178 | 10 |
| 112 | F 15 | −0.0109 −0.0168 0.0002 | 3.25 | 16.374 | 10 |
| 113 | F 15 | 0.0021 0.0033 −0.0196 | 3.73 | 18.028 | 10 |
| 114 | F 15 | −0.0168 0.0109 −0.0002 | 1.75 | 8.415 | 10 |
| 115 | F 17 | −0.0109 −0.0168 0.0002 | 3.18 | 15.331 | 10 |
| 116 | F 17 | 0.0021 0.0033 −0.0196 | 3.50 | 19.241 | 10 |
| 117 | F 17 | −0.0168 0.0109 −0.0002 | 1.68 | 8.292 | 10 |
| 118 | F 19 | −0.0109 −0.0168 0.0002 | 3.59 | 17.820 | 10 |
| 119 | F 19 | 0.0021 0.0033 −0.0196 | 1.96 | 9.905 | 10 |
| 120 | F 19 | −0.0168 0.0109 −0.0002 | 1.51 | 7.275 | 10 |
| 121 | F 21 | −0.0109 −0.0168 0.0002 | 0.45 | 2.274 | 10 |
| 122 | F 21 | 0.0021 0.0033 −0.0196 | 0.87 | 5.018 | 10 |
| 123 | F 21 | −0.0168 0.0109 −0.0002 | 0.91 | 5.681 | 10 |
| 124 | F 23 | −0.0109 −0.0168 0.0002 | 0.46 | 2.094 | 10 |
| 125 | F 23 | 0.0021 0.0033 −0.0196 | 1.05 | 4.852 | 10 |
| 126 | F 23 | −0.0168 0.0109 −0.0002 | 0.99 | 5.528 | 10 |
| 127 | F 25 | −0.0109 −0.0168 0.0002 | 1.15 | 5.493 | 10 |
| 128 | F 25 | 0.0021 0.0033 −0.0196 | 3.76 | 17.285 | 10 |
| 129 | F 25 | −0.0168 0.0109 −0.0002 | 2.40 | 10.753 | 10 |
| 130 | F 27 | −0.0109 −0.0168 0.0002 | 1.12 | 5.563 | 10 |
| 131 | F 27 | 0.0021 0.0033 −0.0196 | 3.37 | 16.074 | 10 |
| 132 | F 27 | −0.0168 0.0109 −0.0002 | 2.49 | 13.699 | 10 |
| 133 | F 29 | −0.0109 −0.0168 0.0002 | 1.09 | 5.601 | 10 |
| 134 | F 29 | 0.0021 0.0033 −0.0196 | 3.24 | 15.040 | 10 |
| 135 | F 29 | −0.0168 0.0109 −0.0002 | 2.93 | 14.483 | 10 |
| 136 | F 31 | −0.0109 −0.0168 0.0002 | 1.06 | 5.626 | 10 |
| 137 | F 31 | 0.0021 0.0033 −0.0196 | 3.70 | 18.842 | 10 |
| 138 | F 31 | −0.0168 0.0109 −0.0002 | 2.21 | 11.263 | 10 |
| 139 | F 33 | −0.0109 −0.0168 0.0002 | 1.31 | 6.839 | 10 |
| 140 | F 33 | 0.0021 0.0033 −0.0196 | 2.22 | 10.298 | 10 |
| 141 | F 33 | −0.0168 0.0109 −0.0002 | 4.51 | 22.447 | 10 |
| 142 | F 35 | −0.0109 −0.0168 0.0002 | 1.68 | 7.820 | 10 |
| 143 | F 35 | 0.0021 0.0033 −0.0196 | 1.32 | 5.688 | 10 |
| 144 | F 35 | −0.0168 0.0109 −0.0002 | 4.31 | 24.545 | 10 |
| 145 | F 37 | −0.0109 −0.0168 0.0002 | 1.57 | 7.786 | 10 |
| 146 | F 37 | 0.0021 0.0033 −0.0196 | 0.97 | 5.634 | 10 |
| 147 | F 37 | −0.0168 0.0109 −0.0002 | 4.71 | 22.205 | 10 |
| 148 | F 39 | −0.0109 −0.0168 0.0002 | 1.35 | 6.860 | 10 |
| 149 | F 39 | 0.0021 0.0033 −0.0196 | 2.09 | 10.089 | 10 |
| 150 | F 39 | −0.0168 0.0109 −0.0002 | 4.25 | 20.425 | 10 |
| 151 | F 41 | −0.0109 −0.0168 0.0002 | 0.47 | 2.114 | 10 |
| 152 | F 41 | 0.0021 0.0033 −0.0196 | 1.01 | 5.269 | 10 |
| 153 | F 41 | −0.0168 0.0109 −0.0002 | 0.94 | 5.475 | 10 |
| 154 | F 43 | −0.0109 −0.0168 0.0002 | 0.52 | 2.311 | 10 |
| 155 | F 43 | 0.0021 0.0033 −0.0196 | 1.06 | 4.826 | 10 |
| 156 | F 43 | −0.0168 0.0109 −0.0002 | 1.37 | 5.891 | 10 |
| 157 | Ag 45 | −0.0109 −0.0168 0.0002 | 0.62 | 3.371 | 10 |
| 158 | Ag 45 | 0.0021 0.0033 −0.0196 | 0.29 | 1.695 | 10 |
| 159 | Ag 45 | −0.0168 0.0109 −0.0002 | 1.22 | 6.023 | 10 |
| 160 | Ag 47 | −0.0109 −0.0168 0.0002 | 0.76 | 3.397 | 10 |
| 161 | Ag 47 | 0.0021 0.0033 −0.0196 | 0.48 | 1.781 | 10 |
| 162 | Ag 47 | −0.0168 0.0109 −0.0002 | 1.13 | 6.287 | 10 |
| 163 | Ag 49 | −0.0109 −0.0168 0.0002 | 0.60 | 2.279 | 10 |
| 164 | Ag 49 | 0.0021 0.0033 −0.0196 | 0.46 | 1.846 | 10 |
| 165 | Ag 49 | −0.0168 0.0109 −0.0002 | 1.69 | 8.165 | 10 |
| 166 | Ag 51 | −0.0109 −0.0168 0.0002 | 0.57 | 2.104 | 10 |
| 167 | Ag 51 | 0.0021 0.0033 −0.0196 | 0.60 | 4.116 | 10 |
| 168 | Ag 51 | −0.0168 0.0109 −0.0002 | 1.35 | 5.893 | 10 |
| 169 | Ag 53 | −0.0109 −0.0168 0.0002 | 0.55 | 2.477 | 10 |
| 170 | Ag 53 | 0.0021 0.0033 −0.0196 | 1.88 | 9.276 | 10 |
| 171 | Ag 53 | −0.0168 0.0109 −0.0002 | 0.43 | 2.816 | 10 |
| 172 | Ag 55 | −0.0109 −0.0168 0.0002 | 0.47 | 2.555 | 10 |
| 173 | Ag 55 | 0.0021 0.0033 −0.0196 | 1.02 | 5.232 | 10 |
| 174 | Ag 55 | −0.0168 0.0109 −0.0002 | 0.40 | 2.477 | 10 |
| 175 | Ag 57 | −0.0109 −0.0168 0.0002 | 0.41 | 2.498 | 10 |
| 176 | Ag 57 | 0.0021 0.0033 −0.0196 | 1.03 | 5.122 | 10 |
| 177 | Ag 57 | −0.0168 0.0109 −0.0002 | 0.60 | 2.488 | 10 |
| 178 | Ag 59 | −0.0109 −0.0168 0.0002 | 0.45 | 2.547 | 10 |
| 179 | Ag 59 | 0.0021 0.0033 −0.0196 | 1.89 | 9.259 | 10 |
| 180 | Ag 59 | −0.0168 0.0109 −0.0002 | 0.80 | 2.841 | 10 |

## The run that the report quotes

```
DAV:   4    -0.593856578520E+03    0.23263E-02   -0.24277E-02  8056   0.853E-01    0.371E-01
DAV:   5    -0.593855413248E+03    0.11653E-02   -0.42949E-03  9288   0.345E-01    0.732E-02
DAV:   6    -0.593855544807E+03   -0.13156E-03   -0.10344E-03  8480   0.177E-01    0.423E-02
DAV:   7    -0.593855553981E+03   -0.91744E-05   -0.11758E-04  7784   0.584E-02    0.203E-02
DAV:   8    -0.593855553935E+03    0.46159E-07   -0.35299E-05  7688   0.346E-02    0.885E-03
DAV:   9    -0.593855555619E+03   -0.16838E-05   -0.21967E-05  6128   0.245E-02    0.582E-03
DAV:  10    -0.593855555028E+03    0.59117E-06   -0.24602E-06  3600   0.119E-02
   1 F= -.59385556E+03 E0= -.59385556E+03  d E =-.215473E-24
```

```
  FREE ENERGIE OF THE ION-ELECTRON SYSTEM (eV)
  ---------------------------------------------------
  free  energy   TOTEN  =      -593.85555503 eV

  energy  without entropy=     -593.85555503  energy(sigma->0) =     -593.85555503
 POSITION                                       TOTAL-FORCE (eV/Angst)
 -----------------------------------------------------------------------------------
      4.62022     -1.07698      6.05798         0.149834      0.218921     -0.111885
     11.29690     -1.20595      6.06044         0.000279     -0.003961     -0.008255
      4.29748      3.50959      3.13874        -0.002461     -0.013975     -0.005358
      7.11513     -2.53628      3.22928         0.003048     -0.005872     -0.007999
      8.76924     -5.02631      5.95852        -0.005354      0.003768      0.000078
      5.95159      1.01956      5.86798         0.157004      0.272650      0.097203
      1.76795     -0.30951      3.03810        -0.003968     -0.000022      0.000631
      8.44464     -0.43848      3.04056        -0.001848      0.004013      0.005101
      5.29330     -0.07710      5.28937        -0.522451     -0.834280      0.033573
      8.10003     -6.13971      5.38015         0.004044      0.003142      0.002902
      7.78417     -1.42327      3.80888         0.008806     -0.006148     -0.019361
      1.10748     -1.29430      3.80643         0.012981      0.000310     -0.016704
      2.64725      0.44379      3.84837        -0.010585     -0.006639      0.000555
      9.32394      0.31482      3.85083        -0.013498     -0.006305     -0.002688
      9.73614     -4.52827      5.06208         0.003825     -0.002053      0.003828
      6.91849      1.51759      4.97154         0.103965      0.090913     -0.013717
      3.33024      3.01118      4.03534         0.002248      0.003935     -0.015180
      6.14789     -3.03468      4.12588        -0.000255      0.004770     -0.011765
     10.42079     -1.96075      5.24854         0.001809     -0.003052     -0.001335
      3.74410     -1.83178      5.24608         0.089774      0.095983      0.000142
      2.60111      1.92187      8.31729        -0.009736      0.004900     -0.006461
      5.41877     -4.12399      8.40783        -0.007718      0.008156     -0.006701
      4.97671      0.37777      0.82706        -0.004736      0.003920     -0.000335
     11.65340      0.24880      0.82951        -0.004099      0.004748      0.003434
      3.60867      3.86822      1.93318         0.011101     -0.004062      0.012186
      6.42632     -2.17765      2.02371         0.009733     -0.004446      0.012999
      3.84468     -0.51392      7.11568         0.020517      0.004034     -0.044643
     10.52136     -0.64290      7.11814        -0.011338      0.007091      0.009744
      9.21640     -0.99959      1.97819         0.002372     -0.004604      0.008340
      2.53971     -0.87062      1.97573         0.003361     -0.003750      0.010071
      9.45718     -5.38416      7.16426        -0.002846     -0.002481     -0.001141
      6.63952      0.66171      7.07372         0.032328      0.008598      0.058927
      2.70080      4.05015      6.58031         0.002360     -0.004560      0.007852
      5.51845     -1.99571      6.67085        -0.015845      0.055064     -0.049347
      8.01181     -3.57777      2.88444        -0.019245      0.017952      0.010589
      5.19415      2.46810      2.79390        -0.019015      0.020873      0.009229
      7.87230     -3.98553      6.30230         0.007975     -0.004324     -0.008271
      5.05464      2.06034      6.21176        -0.012115      0.081459      0.037519
      0.86753      0.61034      2.42932         0.004376     -0.003566      0.003465
      7.54421      0.48137      2.43178         0.004156     -0.004025      0.001356
      8.08651     -1.90600      8.26752        -0.006440      0.004263     -0.001961
      1.40982     -1.77703      8.26507        -0.003852      0.007584     -0.002041
     10.46080     -3.45030      0.78338         0.009784     -0.002957      0.004676
      7.64314      2.59556      0.69285         0.010158     -0.002622      0.006448
     10.04439     -3.11045      8.54894        -0.000112     -0.003120     -0.003136
      3.36770     -2.98148      8.54648        -0.002957     -0.008836     -0.003434
      3.00724      1.57619      0.54781        -0.003906      0.007646      0.007126
      9.68392      1.44722      0.55027        -0.004089      0.007103      0.006014
      7.44132     -4.57805      9.19074         0.006363      0.004091      0.006242
      4.62366      1.46782      9.10020         0.007960      0.005604      0.004119
     -0.64179     -1.42810      9.15822         0.011245      0.000498     -0.010888
      6.03490     -1.55707      9.16068         0.013242      0.002503     -0.006413
      8.01447     -1.40537      6.06137        -0.002655      0.010894      0.001357
      1.33778     -1.27640      6.05891        -0.012108      0.000575      0.002981
     10.54673     -3.02319      3.04801        -0.005817      0.001054     -0.002696
      3.87004     -2.89421      3.04555        -0.008674     -0.007151     -0.006167
      2.51887      1.51438      6.04842         0.006135     -0.001447     -0.000893
      5.33653     -4.53149      6.13895        -0.005321     -0.012174     -0.003050
      5.04797     -0.10876      3.03695         0.014346     -0.001463      0.002569
     11.72466     -0.23773      3.03941         0.007915     -0.009120      0.000571
 -----------------------------------------------------------------------------------
    total drift:                               -0.003234      0.014850      0.020858
```

## Frequencies at the wave vectors that the supercell holds, in THz

(0.500, 0.500, 0.000): 0.35 0.77 0.91 0.98 1.06 1.18 1.32 1.37 1.42 1.49 1.51 1.58 1.66 1.73 1.92 2.05 2.10 2.13 2.14 2.24 2.44 2.57 2.61 2.63 2.72 2.93 3.02 3.14 3.17 3.41 3.45 3.51 3.70 3.77 3.93 4.02 4.06 4.48 4.57 4.80 4.91 4.93 5.28 5.92 6.03 6.04 7.37 7.87 8.03 8.44 9.13 9.14 9.20 9.36 9.45 9.53 9.80 9.91 9.97 10.33 11.52 11.78 13.22 13.40 14.08 14.15 14.61 14.65 16.52 16.60 16.84 16.88 18.41 18.44 22.01 22.03 23.71 23.74 27.59 27.87 27.88 28.26 29.62 29.90 30.89 31.80 33.25 33.30 34.01 34.56

Further known sources of error: the phonons' missing dipole–dipole term.
